# The study of a defect in HSE06 for S15: CsRbZn3AuH9

Its self-consistent runs, the preliminary ones and those for corrections included. Energies and band edges depend on the cutoff and k-points, and different programs and functionals share no zero. A gap that is reported also takes in k-points off these meshes
| Program | Functional | Cutoff (eV) | Cell | Å³/atom | k-points | Energy (eV) | Band edges on its mesh (eV) | Pressure (GPa) | Largest force (eV/Å) |
| --- | --- | --- | --- | --- | --- | --- | --- | --- | --- |
| Our DFT code | r2scan+rvv10 | 500 | Cs4Rb4Au4Zn12H36 | 16.260 | 7 | −128958.14004 | 4.5327 6.0351 | −0.089 | 0.0523 |
| Our DFT code | r2scan+rvv10 | 500 | Cs4Rb4Au4Zn12H36 | 16.217 | 7 | −128958.14160 | 4.5544 6.0646 | 0.000 | 0.0007 |
| Our DFT code | r2scan+rvv10 | 500 | Cs4Rb4Au4Zn12H36 | 16.209 | 26 | −128958.07618 | 4.7970 6.0531 | 0.001 | 0.0026 |
| Our DFT code | r2scan (the frozen core as stored) | 500 | Cs4Rb4Au4Zn12H36 | 16.209 | 7 | −129000.61656 | 4.6008 6.1297 | 0.619 | 0.0723 |
| Our DFT code | r2scan (the frozen core as stored) | 500 | Cs4Rb4Au4Zn12H36 | 16.209 | 26 | −129000.55228 | 4.8392 6.1145 | 0.601 | 0.0725 |
| Our DFT code | r2scan (the frozen core as stored) | 500 | Cs4Rb4Au4Zn12H36 | 16.209 | 26 | −129000.55228 | 4.8392 6.1145 |  |  |
| Our DFT code | hse06 (the frozen core as stored) | 500 | Cs4Rb4Au4Zn12H36 | 16.209 | 5 | −128797.47780 | 4.4567 6.3742 |  |  |
| Our DFT code | r2scan (the frozen core as stored) | 500 | Cs4Rb4Au4Zn12H36 | 16.209 | 14 | −129000.53767 | 5.0165 5.9050 | 0.590 | 0.0728 |
| VASP | r2scan | 330 | Cs4Rb4Au4Zn12H36 | 16.209 | 14 | −597.43326 |  | −0.020 | 0.0389 |
| VASP | r2scan+rvv10 | 330 | Cs4Rb4Au4Zn12H36 | 16.209 | 14 | −587.86795 |  | −0.532 | 0.0504 |
| Our DFT code | r2scan | 500 | Cs4Rb4Au4Zn12H36 | 16.209 | 7 | −129000.63256 | 4.6018 6.1308 | 0.623 | 0.0723 |
| Our DFT code | r2scan | 500 | Cs4Rb4Au4Zn12H36 | 16.209 | 26 | −129000.56827 | 4.8402 6.1156 | 0.606 | 0.0725 |
| Our DFT code | r2scan | 500 | Cs4Rb4Au4Zn12H36 | 16.209 | 7 | −129000.63256 | 4.6018 6.1308 |  |  |
| Our DFT code | r2scan | 500 | Cs4Rb4Au4Zn12H36 | 16.209 | 16 | −129000.55376 | 5.0347 5.9053 |  |  |

Its other runs
| Program | Run | Functional | Cutoff or basis | Atoms | k-mesh | Charge | Energy (eV) | Levels round the gap (eV) |
| --- | --- | --- | --- | --- | --- | --- | --- | --- |
| VASP | supercell | pbesol | 300 eV | 120 | one point |  | −332.63361 | −0.127 −0.056 1.601 1.696 |
| VASP | supercell | pbesol | 300 eV | 119 | one point | +1 | −329.35987 | −0.017 0.094 1.062 1.508 |
| VASP | supercell | pbesol | 300 eV | 119 | one point | +1 | −329.30949 | −0.052 0.045 1.236 1.557 |
| VASP | supercell | pbesol | 300 eV | 119 | one point | +1 | −329.34313 | −0.039 0.079 1.174 1.509 |
| VASP | supercell | pbesol | 300 eV | 119 | one point | -1 | −328.27042 | −0.039 0.096 1.585 1.753 |
| VASP | supercell | pbesol | 300 eV | 119 | one point | +1 | −328.41605 | −0.062 0.033 0.164 1.574 |
| VASP | supercell | pbesol | 300 eV | 119 | one point | -1 | −327.96445 | 0.028 0.221 1.573 1.931 |
| VASP | supercell | pbesol | 300 eV | 119 | one point |  | −328.46789 | −0.053 0.599 1.698 1.751; −0.143 −0.049 0.870 1.706 |
| VASP | supercell | pbesol | 300 eV | 119 | one point |  | −328.36392 | −0.089 −0.027 1.617 1.737; −0.153 −0.067 0.107 1.646 |
| VASP | supercell | pbesol | 300 eV | 119 | one point |  | −328.45976 | −0.072 0.619 1.686 1.754; −0.151 −0.068 0.891 1.690 |
| VASP | supercell | r2scan+rvv10 | 330 eV | 120 | one point |  | −1176.18030 | −0.092 −0.034 1.775 1.908 |
| VASP | supercell | r2scan+rvv10 | 330 eV | 119 | one point | +1 | −1172.65814 | 0.009 0.135 1.290 1.628 |
| VASP | supercell | r2scan+rvv10 | 330 eV | 119 | one point | -1 | −1171.70832 | −0.039 0.115 1.764 1.911 |
| VASP | supercell | r2scan+rvv10 | 330 eV | 119 | one point |  | −1171.75911 | −0.050 0.570 1.879 1.925; −0.134 −0.045 1.057 1.892 |
